# Inelastic neutron scattering: KRbTlV3Cl9, polymorph F3

The nominal charges in KRbTlV3Cl9 are K +1, Rb +1, Tl +1, V +2 and Cl -1.

Inelastic neutron scattering of polymorph F3: peaks of a powder's coherent one-phonon spectrum at 20 K, from the learned potential's phonons, averaged over Q from 2 to 10 1/Å
Polymorph F3 is an ensemble of orderings, and the values are those of ordering F3-1213 (P1, 60 atoms) alone. It stands for 46% of the weight at 300 K, which is its own and that of any other orderings that weren't calculated and are assigned to it. It is periodic, so disorder among the sites isn't included.
A peak is a bin, 0.54 meV wide, that stands over three combined standard errors above the dip between it and any higher one. The search starts after the first bin that lies wholly above 0.1 THz, and at most the ten highest are listed.
| Energy (meV) | THz | S (fm² per meV and atom) | Standard error of S over ten batches of directions |
| --- | --- | --- | --- |
| 3.0 | 0.72 | 0.5793 | ±0.0125 |
| 4.1 | 0.98 | 0.5861 | ±0.0150 |
| 13.3 | 3.20 | 0.2741 | ±0.0061 |
| 14.3 | 3.47 | 0.2288 | ±0.0060 |
| 19.2 | 4.64 | 0.4464 | ±0.0100 |
| 22.4 | 5.43 | 0.2015 | ±0.0095 |
| 27.9 | 6.74 | 0.1814 | ±0.0057 |
| 32.2 | 7.78 | 0.1370 | ±0.0026 |
| 36.5 | 8.83 | 0.0525 | ±0.0022 |
| 38.7 | 9.35 | 0.0836 | ±0.0017 |

Limits and warnings
The bars cover the sampling alone. Incoherent scattering, absorption, scattering by several phonons and the modes' widths are left out, as is which Q and E an instrument can reach.
In ordering F3-1213 55% of the rms force at 600 K isn't harmonic, so its values at that temperature and above are rough.
For K in ordering F3-1213 40% of the rms force isn't harmonic at 100 K, so that element's motion is rough from there.
In ordering F3-448 52% of the rms force at 600 K isn't harmonic, so its values at that temperature and above are rough.
For K in ordering F3-448 68% of the rms force isn't harmonic at 300 K, so that element's motion is rough from there.
In ordering F3-88 54% of the rms force at 600 K isn't harmonic, so its values at that temperature and above are rough.
For K in ordering F3-88 63% of the rms force isn't harmonic at 300 K, so that element's motion is rough from there.
No separate long-range electric term is added to the phonons, so the splitting of longitudinal from transverse optical modes is missing at Γ and rough near it.
The potential has no spins, and magnetic scattering is left out.

Wall time and hardware
The phonons, the pair distributions and the neutron spectra together, in the learned potential, for ordering F3-1213 (60 atoms in the cell): 35 s on one H100 and 20 CPU cores, both shared with up to five other calculations.
The phonons, the pair distributions and the neutron spectra together, in the learned potential, for ordering F3-448 (60 atoms in the cell): 40 s on one H100 and 20 CPU cores, both shared with up to five other calculations.
The phonons, the pair distributions and the neutron spectra together, in the learned potential, for ordering F3-88 (60 atoms in the cell): 49 s on one H100 and 20 CPU cores, both shared with up to five other calculations.
